# A search for the easiest sulfiding for S1: Fe5Pd4O2F14

Its self-consistent runs, the preliminary ones and those for corrections included. Energies and band edges depend on the cutoff and k-points, and different programs and functionals share no zero
| Program | Functional | Cutoff (eV) | Cell | Å³/atom | k-points | Energy (eV) | Pressure (GPa) | Largest force (eV/Å) |
| --- | --- | --- | --- | --- | --- | --- | --- | --- |
| VASP | r2scan+rvv10 (spin) | 500 | Fe2F6 | 12.283 | 13 | −67.98417 |  | 0.0476 |
| VASP | r2scan+rvv10 (spin) | 600 | Fe2F6 | 11.911 | 10 | −68.11829 | 0.034 | 0.0013 |
| VASP | r2scan+rvv10 | 500 | Fe2F6 | 11.911 | 13 | −63.11593 |  | 0.6662 |
| VASP | r2scan+rvv10 (spin) | 500 | Fe2F6 | 11.911 | 13 | −67.98976 |  | 0.0117 |
| VASP | r2scan+rvv10 (spin) | 500 | Fe2F6 | 11.911 | 13 | −68.33191 |  | 0.1172 |
| VASP | r2scan+rvv10 (spin) | 500 | Fe4F12 | 11.911 | 16 | −136.20739 |  | 0.1313 |
| VASP | r2scan+rvv10 (spin) | 500 | Fe4F12 | 11.911 | 8 | −136.34126 |  | 0.2055 |
| VASP | r2scan+rvv10 (spin) | 500 | Fe4F12 | 11.911 | 16 | −136.43493 |  | 0.1379 |
| VASP | r2scan+rvv10 (spin) | 600 | Fe2F6 | 11.903 | 10 | −68.47460 | 0.034 | 0.0002 |
| VASP | r2scan+rvv10 (spin) | 500 | Pd2O2 | 12.539 | 18 | −56.13627 |  | 0.0000 |
| VASP | r2scan+rvv10 | 600 | Pd2O2 | 12.369 | 24 | −56.15381 | 0.167 | 0.0000 |
| VASP | r2scan+rvv10 (spin) | 500 | Pd2O2 | 12.369 | 40 | −56.13822 |  | 0.0000 |
| VASP | r2scan+rvv10 | 500 | Pd2O2 | 12.369 | 40 | −56.13822 |  | 0.0000 |
| VASP | r2scan+rvv10 (spin) | 500 | Pd4O4 | 12.369 | 20 | −112.27782 |  | 0.0000 |
| VASP | r2scan+rvv10 | 600 | Pd2O2 | 12.369 | 216 | −56.14972 | 0.126 | 0.0000 |
| VASP | r2scan+rvv10 (spin) | 500 | Fe2O2F2 | 11.070 | 20 | −59.67474 |  | 0.0543 |
| VASP | r2scan+rvv10 (spin) | 600 | Fe2O2F2 | 11.113 | 20 | −59.81402 | −0.053 | 0.0079 |
| VASP | r2scan+rvv10 (spin) | 600 | Fe2O2F2 | 11.113 | 84 | −59.81420 | −0.039 | 0.0099 |
| VASP | r2scan+rvv10 | 500 | Fe2O2F2 | 11.113 | 35 | −56.59176 |  | 0.9421 |
| VASP | r2scan+rvv10 (spin) | 500 | Fe2O2F2 | 11.113 | 35 | −59.67862 |  | 0.0067 |
| VASP | r2scan+rvv10 (spin) | 500 | Fe2O2F2 | 11.113 | 35 | −60.29826 |  | 0.7061 |
| VASP | r2scan+rvv10 (spin) | 500 | Fe4O4F4 | 11.113 | 26 | −120.42319 |  | 0.6860 |
| VASP | r2scan+rvv10 (spin) | 500 | Fe4O4F4 | 11.113 | 22 | −120.48894 |  | 0.7746 |
| VASP | r2scan+rvv10 (spin) | 500 | Fe4O4F4 | 11.113 | 26 | −120.40115 |  | 0.7090 |
| VASP | r2scan+rvv10 (spin) | 500 | Fe4O4F4 | 11.113 | 22 | −119.51899 |  | 0.0749 |
| VASP | r2scan+rvv10 (spin) | 500 | Fe4O4F4 | 11.113 | 26 | −120.40411 |  | 0.7152 |
| VASP | r2scan+rvv10 (spin) | 500 | Fe4O4F4 | 11.113 | 24 | −120.39147 |  | 0.7727 |
| VASP | r2scan+rvv10 (spin) | 600 | Fe2O2F2 | 10.780 | 16 | −60.51371 | 0.125 | 0.0060 |
| VASP | r2scan+rvv10 (spin) | 600 | Fe4O4F4 | 10.821 | 10 | −120.92283 | 0.046 | 0.0096 |
| VASP | r2scan+rvv10 | 600 | S1H2 | 650.000 | 1 | −14.82476 | −0.001 | 0.0001 |
| VASP | r2scan+rvv10 | 600 | S1H2 | 650.000 | 1 | −14.82476 | −0.001 | 0.0002 |
| VASP | r2scan+rvv10 | 600 | O1H2 | 650.000 | 1 | −15.06425 | −0.002 | 0.0013 |
| VASP | r2scan+rvv10 | 600 | O1H2 | 650.000 | 1 | −15.06427 | −0.002 | 0.0012 |
| VASP | r2scan+rvv10 (spin) | 500 | Pd16S7 | 15.830 | 4 | −399.06888 |  | 0.1348 |
| VASP | r2scan+rvv10 | 600 | Pd16S7 | 15.579 | 4 | −399.28824 | 0.085 | 0.0208 |
| VASP | r2scan+rvv10 (spin) | 500 | Pd16S7 | 15.579 | 8 | −399.13977 |  | 0.0655 |
| VASP | r2scan+rvv10 | 500 | Pd16S7 | 15.579 | 8 | −399.13977 |  | 0.0660 |
| VASP | r2scan+rvv10 | 600 | Pd16S7 | 15.579 | 10 | −399.31563 | 0.104 | 0.0902 |
| VASP | r2scan+rvv10 (spin) | 500 | Pd8S2 | 14.989 | 9 | −186.33672 |  | 0.0317 |
| VASP | r2scan+rvv10 | 600 | Pd8S2 | 14.718 | 12 | −186.47545 | 0.146 | 0.0094 |
| VASP | r2scan+rvv10 (spin) | 500 | Pd8S2 | 14.718 | 24 | −186.37345 |  | 0.0472 |
| VASP | r2scan+rvv10 | 500 | Pd8S2 | 14.718 | 24 | −186.37345 |  | 0.0467 |
| VASP | r2scan+rvv10 | 600 | Pd8S2 | 14.718 | 45 | −186.45482 | 0.196 | 0.0396 |
| VASP | r2scan+rvv10 (spin) | 500 | O8Pd2S2 | 13.815 | 9 | −116.95241 |  | 0.0746 |
| VASP | r2scan+rvv10 | 600 | O8Pd2S2 | 13.056 | 6 | −117.05795 | 0.050 | 0.0055 |
| VASP | r2scan+rvv10 | 600 | O8Pd2S2 | 13.056 | 28 | −117.05822 | −0.001 | 0.0050 |
| VASP | r2scan+rvv10 (spin) | 500 | Fe2F6 | 13.007 | 13 | −67.94432 |  | 0.0403 |
| VASP | r2scan+rvv10 (spin) | 600 | Fe2F6 | 11.833 | 6 | −68.11519 | 0.335 | 0.0170 |
| VASP | r2scan+rvv10 | 500 | Fe2F6 | 11.833 | 13 | −63.15313 |  | 0.6642 |
| VASP | r2scan+rvv10 (spin) | 500 | Fe2F6 | 11.833 | 13 | −67.98854 |  | 0.0379 |
| VASP | r2scan+rvv10 (spin) | 500 | Fe2F6 | 11.833 | 13 | −68.33250 |  | 0.1039 |
| VASP | r2scan+rvv10 (spin) | 500 | Fe4F12 | 11.833 | 16 | −136.20211 |  | 0.1257 |
| VASP | r2scan+rvv10 (spin) | 500 | Fe4F12 | 11.833 | 8 | −136.34393 |  | 0.2135 |
| VASP | r2scan+rvv10 (spin) | 500 | Fe4F12 | 11.833 | 16 | −136.43116 |  | 0.1335 |
| VASP | r2scan+rvv10 (spin) | 600 | Fe2F6 | 11.918 | 10 | −68.47501 | 0.010 | 0.0039 |
| VASP | r2scan+rvv10 (spin) | 500 | Fe4O6 | 10.229 | 13 | −111.10627 |  | 0.0813 |
| VASP | r2scan+rvv10 (spin) | 600 | Fe4O6 | 10.246 | 13 | −111.38241 | 0.034 | 0.0098 |
| VASP | r2scan+rvv10 (spin) | 600 | Fe4O6 | 10.246 | 32 | −111.38109 | 0.055 | 0.0086 |
| VASP | r2scan+rvv10 | 500 | Fe4O6 | 10.246 | 16 | −105.29723 |  | 0.7244 |
| VASP | r2scan+rvv10 (spin) | 500 | Fe4O6 | 10.246 | 16 | −111.11388 |  | 0.0334 |
| VASP | r2scan+rvv10 (spin) | 500 | Fe4O6 | 10.246 | 16 | −112.62923 |  | 0.1549 |
| VASP | r2scan+rvv10 (spin) | 500 | Fe4O6 | 10.246 | 16 | −112.04611 |  | 0.2179 |
| VASP | r2scan+rvv10 (spin) | 500 | Fe4O6 | 10.246 | 16 | −111.85858 |  | 0.4332 |
| VASP | r2scan+rvv10 (spin) | 500 | Fe8O12 | 10.246 | 20 | −223.94568 |  | 0.2150 |
| VASP | r2scan+rvv10 (spin) | 500 | Fe8O12 | 10.246 | 20 | −224.32247 |  | 0.3780 |
| VASP | r2scan+rvv10 (spin) | 600 | Fe4O6 | 9.866 | 6 | −113.00786 | 0.121 | 0.0029 |
| VASP | r2scan+rvv10 (spin) | 500 | Pd6S2 | 15.849 | 14 | −144.15330 |  | 0.1804 |
| VASP | r2scan+rvv10 | 600 | Pd6S2 | 15.537 | 18 | −144.19199 | −0.003 | 0.0346 |
| VASP | r2scan+rvv10 (spin) | 500 | Pd6S2 | 15.537 | 42 | −144.16446 |  | 0.0633 |
| VASP | r2scan+rvv10 | 500 | Pd6S2 | 15.537 | 42 | −144.16446 |  | 0.0639 |
| VASP | r2scan+rvv10 | 600 | Pd6S2 | 15.537 | 69 | −144.23097 | 0.103 | 0.0665 |
